# A search for the voltage window for S18: KRbNb3TlO9

Its self-consistent runs, the preliminary ones and those for corrections included. Energies and band edges depend on the cutoff and k-points, and different programs and functionals share no zero
| Program | Functional | Cutoff (eV) | Cell | Å³/atom | k-points | Energy (eV) | Pressure (GPa) | Largest force (eV/Å) |
| --- | --- | --- | --- | --- | --- | --- | --- | --- |
| VASP | r2scan+rvv10 (spin) | 500 | K1Nb1O3 | 13.095 | 16 | −65.56003 |  | 0.2388 |
| VASP | r2scan+rvv10 | 600 | K1Nb1O3 | 12.877 | 12 | −65.57891 | 0.092 | 0.0191 |
| VASP | r2scan+rvv10 | 600 | K1Nb1O3 | 12.877 | 58 | −65.58123 | 0.087 | 0.0522 |
| VASP | r2scan+rvv10 (spin) | 500 | Rb4Nb4O12 | 17.408 | 10 | −291.61429 |  | 0.1129 |
| VASP | r2scan+rvv10 | 600 | Rb4Nb4O12 | 17.088 | 7 | −291.67916 | 0.040 | 0.0196 |
| VASP | r2scan+rvv10 | 600 | Rb4Nb4O12 | 17.088 | 37 | −291.67972 | 0.059 | 0.0200 |
| VASP | r2scan+rvv10 (spin) | 500 | Nb8Tl8O24 | 15.307 | 6 | −861.12168 |  | 0.1408 |
| VASP | r2scan+rvv10 | 600 | Nb8Tl8O24 | 15.072 | 4 | −861.30173 | 0.031 | 0.0237 |
| VASP | r2scan+rvv10 | 600 | Nb8Tl8O24 | 15.072 | 14 | −861.29224 | 0.071 | 0.0232 |
| VASP | r2scan+rvv10 (spin) | 500 | Rb4Nb20O52 | 13.887 | 4 | −1103.24393 |  | 0.2230 |
| VASP | r2scan+rvv10 | 600 | Rb4Nb20O52 | 13.612 | 3 | −1103.62667 | −0.003 | 0.0208 |
| VASP | r2scan+rvv10 | 600 | Rb4Nb20O52 | 13.612 | 12 | −1103.63740 | −0.048 | 0.0165 |
| VASP | r2scan+rvv10 (spin) | 500 | Nb12Tl12O40 | 14.038 | 3 | −1318.37058 |  | 0.2587 |
| VASP | r2scan+rvv10 | 600 | Nb12Tl12O40 | 13.897 | 3 | −1318.57550 | 0.055 | 0.0224 |
| VASP | r2scan+rvv10 | 600 | Nb12Tl12O40 | 13.897 | 13 | −1318.58545 | 0.054 | 0.0209 |
| VASP | r2scan+rvv10 | 600 | Nb12Tl12O40 | 13.897 | 6 | −1318.58553 | 0.064 | 0.0208 |
| VASP | r2scan+rvv10 (spin) | 500 | Nb2Tl2O8 | 12.784 | 14 | −228.29490 |  | 0.0893 |
| VASP | r2scan+rvv10 | 600 | Nb2Tl2O8 | 12.715 | 11 | −228.31462 | −0.022 | 0.0257 |
| VASP | r2scan+rvv10 | 600 | Nb2Tl2O8 | 12.715 | 48 | −228.31686 | −0.041 | 0.0279 |
| VASP | r2scan+rvv10 (spin) | 500 | Tl16O24 | 14.914 | 3 | −1013.53063 |  | 0.0730 |
| VASP | r2scan+rvv10 | 600 | Tl16O24 | 14.783 | 4 | −1013.46541 | 0.061 | 0.0037 |
| VASP | r2scan+rvv10 | 600 | Tl16O24 | 14.783 | 11 | −1013.44477 | 0.025 | 0.0058 |
| VASP | r2scan+rvv10 (spin) | 500 | Rb2Nb6O16 | 15.705 | 9 | −348.68998 |  | 0.0975 |
| VASP | r2scan+rvv10 | 600 | Rb2Nb6O16 | 15.491 | 6 | −348.76763 | −0.067 | 0.0120 |
| VASP | r2scan+rvv10 | 600 | Rb2Nb6O16 | 15.491 | 18 | −348.76937 | −0.064 | 0.0111 |
| VASP | r2scan+rvv10 (spin) | 500 | Nb8Tl4O22 | 12.791 | 6 | −633.61015 |  | 0.2128 |
| VASP | r2scan+rvv10 | 600 | Nb8Tl4O22 | 12.694 | 4 | −633.71934 | 0.067 | 0.0278 |
| VASP | r2scan+rvv10 | 600 | Nb8Tl4O22 | 12.694 | 18 | −633.72486 | 0.102 | 0.0281 |
| VASP | r2scan+rvv10 (spin) | 500 | K4Nb20O52 | 13.663 | 4 | −1072.39743 |  | 0.2212 |
| VASP | r2scan+rvv10 | 600 | K4Nb20O52 | 13.397 | 3 | −1072.79423 | 0.070 | 0.0166 |
| VASP | r2scan+rvv10 | 600 | K4Nb20O52 | 13.397 | 12 | −1072.79999 | 0.086 | 0.0143 |
| VASP | r2scan+rvv10 (spin) | 500 | Tl6Nb14O38 | 15.171 | 4 | −1050.77242 |  | 0.2449 |
| VASP | r2scan+rvv10 | 600 | Tl6Nb14O38 | 14.938 | 4 | −1051.08614 | −0.018 | 0.0115 |
| VASP | r2scan+rvv10 | 600 | Tl6Nb14O38 | 14.938 | 16 | −1051.08623 | −0.001 | 0.0093 |
| VASP | r2scan+rvv10 (spin) | 500 | K6Nb14O38 | 14.952 | 4 | −797.60530 |  | 0.2048 |
| VASP | r2scan+rvv10 | 600 | K6Nb14O38 | 14.711 | 4 | −797.90594 | −0.060 | 0.0348 |
| VASP | r2scan+rvv10 | 600 | K6Nb14O38 | 14.711 | 16 | −797.90533 | −0.028 | 0.0327 |
| VASP | r2scan+rvv10 (spin) | 500 | Tl4Nb20O52 | 13.868 | 4 | −1240.93349 |  | 0.2152 |
| VASP | r2scan+rvv10 | 600 | Tl4Nb20O52 | 13.561 | 3 | −1241.34892 | 0.039 | 0.0060 |
| VASP | r2scan+rvv10 | 600 | Tl4Nb20O52 | 13.561 | 12 | −1241.36570 | 0.001 | 0.0094 |
| VASP | r2scan+rvv10 (spin) | 500 | Rb2Nb6O16 | 16.166 | 8 | −348.50665 |  | 0.1226 |
| VASP | r2scan+rvv10 | 600 | Rb2Nb6O16 | 16.012 | 6 | −348.58254 | −0.081 | 0.0188 |
| VASP | r2scan+rvv10 | 600 | Rb2Nb6O16 | 16.012 | 18 | −348.58253 | −0.046 | 0.0169 |
| VASP | r2scan+rvv10 (spin) | 500 | Rb4Nb11O30 | 15.754 | 4 | −648.63375 |  | 0.2977 |
| VASP | r2scan+rvv10 (spin) | 600 | Rb4Nb11O30 | 15.552 | 4 | −648.79900 | 0.014 | 0.0221 |
| VASP | r2scan+rvv10 | 500 | Rb4Nb11O30 | 15.552 | 5 | −648.61650 |  | 0.0832 |
| VASP | r2scan+rvv10 (spin) | 500 | Rb4Nb11O30 | 15.552 | 5 | −648.70518 |  | 0.1254 |
| VASP | r2scan+rvv10 (spin) | 500 | Rb4Nb11O30 | 15.552 | 9 | −648.70376 |  | 0.1250 |
| VASP | r2scan+rvv10 (spin) | 500 | Rb4Nb11O30 | 15.552 | 5 | −648.70514 |  | 0.1263 |
| VASP | r2scan+rvv10 (spin) | 500 | Rb4Nb11O30 | 15.552 | 13 | −648.69585 |  | 0.1255 |
| VASP | r2scan+rvv10 (spin) | 500 | Rb4Nb11O30 | 15.552 | 5 | −648.70526 |  | 0.1251 |
| VASP | r2scan+rvv10 (spin) | 500 | Rb4Nb11O30 | 15.552 | 5 | −648.70515 |  | 0.1268 |
| VASP | r2scan+rvv10 (spin) | 600 | Rb4Nb11O30 | 15.552 | 12 | −648.80067 | 0.006 | 0.1052 |
| VASP | r2scan+rvv10 (spin) | 500 | Nb5Tl3O14 | 17.630 | 6 | −421.90661 |  | 0.2043 |
| VASP | r2scan+rvv10 | 600 | Nb5Tl3O14 | 14.932 | 4 | −423.75421 | 0.062 | 0.0405 |
| VASP | r2scan+rvv10 | 600 | Nb5Tl3O14 | 14.909 | 6 | −423.87420 | −0.012 | 0.0266 |
| VASP | r2scan+rvv10 | 600 | Nb5Tl3O14 | 14.909 | 16 | −423.90415 | −0.020 | 0.0324 |
